# Excerpts of the magnetic runs: Fe5Pd4O2F14 (part 4 of 5)

These runs are our DFT code's, and start from VASP's structure. Unless another functional is named they are based on r²SCAN, with a Hubbard U where the polymorph has one.

The nominal charges in Fe5Pd4O2F14 are Fe +2, Pd +2, O -2 and F -1.

The lowest order after its own relaxation in r²SCAN+U+D4, polymorph S5
state         atoms  volume (Å³ an atom)  space group  E (eV)         gap (eV)  moments (μB)
lowest order  50     14.363               P-1          -125674.93169  0.0       O -0.16,-0.16,+0.08,+0.08 F |m| 0.00 to 0.13 Fe |m| 3.99 to 4.18 Pd -0.63,-0.24,-0.25,-0.76,-0.24,-0.63,-0.25,-0.76



Our DFT code, the lowest of the runs with spin–orbit coupling, polymorph S5. Fully relativistic potentials give this energy a zero of its own
Magnetization: |M| = 0.6442 μB,  M = (+0.4907, -0.0299, +0.4163) μB
E sigma→0 (E₀):  -125599.573801 eV
--- Hubbard shell moments (per corrected site; Tr N in electrons; μ in μ_B) ---
  shell 0 (Fe): Tr N=5.5927  μ_S=(-3.0642, +0.0004, -3.0634)  μ_L=(-0.0084, +0.0003, -0.0060)  μ=(-3.0726, +0.0008, -3.0694)
  shell 1 (Fe): Tr N=5.5834  μ_S=(-3.0699, +0.0004, -3.0690)  μ_L=(-0.0085, +0.0013, -0.0070)  μ=(-3.0784, +0.0017, -3.0760)
  shell 2 (Fe): Tr N=5.5791  μ_S=(+3.0718, -0.0001, +3.0726)  μ_L=(+0.0100, +0.0041, +0.0060)  μ=(+3.0818, +0.0040, +3.0786)
  shell 3 (Fe): Tr N=5.5829  μ_S=(+3.0697, +0.0004, +3.0700)  μ_L=(+0.0121, +0.0036, +0.0067)  μ=(+3.0818, +0.0040, +3.0767)
  shell 4 (Fe): Tr N=5.4874  μ_S=(+3.1331, +0.0001, +3.1330)  μ_L=(+0.0052, +0.0003, +0.0050)  μ=(+3.1383, +0.0003, +3.1380)
  (the other shells' lines are left out)

On the structure relaxed in HSE06+D4, polymorph S5 (50 atoms, P1, 13.281 Å³ an atom). The gaps are between the points of a coarse k-mesh, and so are upper limits
method and order          E (eV)         gap (eV)  net moment (μB)  moments (μB)
HSE06+D4, lowest order    -125505.16414  0.0       -1.56            O -0.14,-0.13,+0.12,+0.12 F |m| 0.00 to 0.15 Fe |m| 3.93 to 4.08 Pd -0.06,+0.01,-0.10,-0.53,+0.01,-0.06,-0.10,-0.53
HSE06+D4, parallel spins  -125503.95387  0.0       51.56            O +0.16,+0.16,+0.16,+0.16 F |m| 0.16 to 0.17 Fe |m| 3.96 to 4.13 Pd +0.13,+0.02,+0.13,+0.59,+0.02,+0.13,+0.13,+0.59
runs in which some moments turned over or changed size, to under a third, and which so ended in another state than they started in: that relaxation

The lowest order's own cell after that relaxation, and its moments over 0.3 μB, polymorph S5. Some moments turned over or were lost in that relaxation, so this is no longer the lowest order
a =   0.0027  -5.3104  -0.0115  (Å; length 5.310)
b =  -4.6869   2.6577   0.0150  (Å; length 5.388)
c =   0.1520  -0.0546 -26.6889  (Å; length 26.689)
element  fractional position   moment (μB)
Fe       0.0125 0.9558 0.6120  -3.94
Fe       0.6289 0.3305 0.9039  -3.94
Fe       0.9455 0.9578 0.1153  +3.94
Fe       0.6970 0.3296 0.4009  +3.93
Fe       0.6571 0.3010 0.6877  +4.09
Fe       0.3218 0.6438 0.2578  +0.88
Fe       0.6488 0.3040 0.1871  -0.87
Fe       0.9878 0.9847 0.8325  +0.85
Fe       0.3234 0.6450 0.7619  -0.85
Fe       0.9948 0.9839 0.3293  -0.88
Pd       0.1404 0.6427 0.5070  -0.53
Pd       0.5015 0.6453 0.0092  -0.53

Our DFT code, HSE06+D4, polymorph S5: the lowest order once more, with slower mixing, since none of the final hybrid runs ended in it. It is on the structure that r²SCAN+U+D4 relaxed, at 500 eV and on a 3×3×1 k-mesh
It didn't reach self-consistency.

Starting structure, polymorph S6, as r²SCAN+rVV10 relaxed it
atoms  volume (Å³ an atom)
50     13.517

Our DFT code, linear response in r²SCAN+U, polymorph S6, in a first state, with U in = Fe 4.0 eV, Pd 4.0 eV, cell repeated 1×1×1
Crystal: 50 atoms, lattice volume = 675.840 Å³
Fe (atom 32 and its equivalents): n₀ = 5.6701, χ₀ = -0.2903 eV⁻¹, χ = -0.1174 eV⁻¹, U = 5.067 eV
Fe (atom 33 and its equivalents): n₀ = 5.6701, χ₀ = -0.2904 eV⁻¹, χ = -0.1174 eV⁻¹, U = 5.065 eV
Fe (atom 34 and its equivalents): n₀ = 5.6852, χ₀ = -0.3456 eV⁻¹, χ = -0.1242 eV⁻¹, U = 5.149 eV
Fe (atom 35 and its equivalents): n₀ = 5.6849, χ₀ = -0.3441 eV⁻¹, χ = -0.1241 eV⁻¹, U = 5.146 eV
Fe (atom 36 and its equivalents): n₀ = 5.5474, χ₀ = -0.3378 eV⁻¹, χ = -0.1159 eV⁻¹, U = 5.645 eV
Fe (atom 37 and its equivalents): n₀ = 5.5966, χ₀ = -0.7591 eV⁻¹, χ = -0.1218 eV⁻¹, U = 6.896 eV
Fe (atom 38 and its equivalents): n₀ = 5.5455, χ₀ = -0.3037 eV⁻¹, χ = -0.1140 eV⁻¹, U = 5.447 eV
Fe (atom 39 and its equivalents): n₀ = 5.5478, χ₀ = -0.3408 eV⁻¹, χ = -0.1162 eV⁻¹, U = 5.652 eV
Fe (atom 40 and its equivalents): n₀ = 5.6028, χ₀ = -0.7375 eV⁻¹, χ = -0.1228 eV⁻¹, U = 6.784 eV
Fe (atom 41 and its equivalents): n₀ = 5.5455, χ₀ = -0.3029 eV⁻¹, χ = -0.1139 eV⁻¹, U = 5.446 eV
Pd (atom 42 and its equivalents): n₀ = 9.2205, χ₀ = -0.2187 eV⁻¹, χ = -0.1135 eV⁻¹, U = 4.232 eV
Pd (atom 43 and its equivalents): n₀ = 9.2355, χ₀ = -0.2100 eV⁻¹, χ = -0.1098 eV⁻¹, U = 4.322 eV
Pd (atom 44 and its equivalents): n₀ = 9.2470, χ₀ = -0.2202 eV⁻¹, χ = -0.1111 eV⁻¹, U = 4.484 eV
Pd (atom 45 and its equivalents): n₀ = 9.0408, χ₀ = -0.1981 eV⁻¹, χ = -0.1137 eV⁻¹, U = 3.727 eV
Pd (atom 46 and its equivalents): n₀ = 9.2354, χ₀ = -0.2101 eV⁻¹, χ = -0.1098 eV⁻¹, U = 4.325 eV
Pd (atom 47 and its equivalents): n₀ = 9.2205, χ₀ = -0.2185 eV⁻¹, χ = -0.1134 eV⁻¹, U = 4.230 eV
Pd (atom 48 and its equivalents): n₀ = 9.2470, χ₀ = -0.2202 eV⁻¹, χ = -0.1112 eV⁻¹, U = 4.482 eV
Pd (atom 49 and its equivalents): n₀ = 9.0407, χ₀ = -0.1987 eV⁻¹, χ = -0.1140 eV⁻¹, U = 3.716 eV

Our DFT code, linear response in r²SCAN+U, polymorph S6, in the lowest state of an earlier search, with U in = Fe 5.63 eV, Pd 4.19 eV, cell repeated 1×1×1
Crystal: 50 atoms, lattice volume = 675.840 Å³
The response gave no U.

Mean energy of the shell's filled levels (eV), polymorph S6, and the U at which r²SCAN+U meets HSE06: U in + (HSE06 − at U in) / (at U in + 1 − at U in)
element  measured from                      HSE06   at U in  at U in + 1  U (eV)
Fe       the mean of the filled F p levels  -1.279  -3.977   -4.702       1.91
Pd       the mean of the filled F p levels  3.023   2.003    1.832        none

Our DFT code, linear response in r²SCAN+U, polymorph S6, in the lowest state of an earlier search, with U in = Fe 1.91 eV, Pd 4.19 eV, cell repeated 1×1×1
Crystal: 50 atoms, lattice volume = 675.840 Å³
Fe (atom 32 and its equivalents): n₀ = 5.7513, χ₀ = -0.3879 eV⁻¹, χ = -0.1302 eV⁻¹, U = 5.100 eV
Fe (atom 33 and its equivalents): n₀ = 5.7513, χ₀ = -0.3689 eV⁻¹, χ = -0.1298 eV⁻¹, U = 4.992 eV
Fe (atom 34 and its equivalents): n₀ = 5.7476, χ₀ = -0.3739 eV⁻¹, χ = -0.1282 eV⁻¹, U = 5.125 eV
Fe (atom 35 and its equivalents): n₀ = 5.7474, χ₀ = -0.3741 eV⁻¹, χ = -0.1282 eV⁻¹, U = 5.125 eV
Fe (atom 36 and its equivalents): n₀ = 5.6238, χ₀ = -0.4431 eV⁻¹, χ = -0.1281 eV⁻¹, U = 5.544 eV
Fe (atom 37 and its equivalents): n₀ = 5.6402, χ₀ = -0.5324 eV⁻¹, χ = -0.1281 eV⁻¹, U = 5.932 eV
Fe (atom 38 and its equivalents): n₀ = 5.6256, χ₀ = -0.4589 eV⁻¹, χ = -0.1278 eV⁻¹, U = 5.637 eV
Fe (atom 39 and its equivalents): n₀ = 5.6240, χ₀ = -0.4445 eV⁻¹, χ = -0.1282 eV⁻¹, U = 5.546 eV
Fe (atom 40 and its equivalents): n₀ = 5.6364, χ₀ = -0.4997 eV⁻¹, χ = -0.1275 eV⁻¹, U = 5.864 eV
Fe (atom 41 and its equivalents): n₀ = 5.6256, χ₀ = -0.4579 eV⁻¹, χ = -0.1278 eV⁻¹, U = 5.635 eV
Pd (atom 42 and its equivalents): n₀ = 9.2091, χ₀ = -0.2225 eV⁻¹, χ = -0.1113 eV⁻¹, U = 4.533 eV
Pd (atom 43 and its equivalents): n₀ = 9.2344, χ₀ = -0.2299 eV⁻¹, χ = -0.1114 eV⁻¹, U = 4.662 eV
Pd (atom 44 and its equivalents): n₀ = 9.2472, χ₀ = -0.2194 eV⁻¹, χ = -0.1122 eV⁻¹, U = 4.362 eV
Pd (atom 45 and its equivalents): n₀ = 9.0394, χ₀ = -0.1938 eV⁻¹, χ = -0.1123 eV⁻¹, U = 3.744 eV
Pd (atom 46 and its equivalents): n₀ = 9.2344, χ₀ = -0.2299 eV⁻¹, χ = -0.1114 eV⁻¹, U = 4.663 eV
Pd (atom 47 and its equivalents): n₀ = 9.2091, χ₀ = -0.2227 eV⁻¹, χ = -0.1113 eV⁻¹, U = 4.534 eV
Pd (atom 48 and its equivalents): n₀ = 9.2474, χ₀ = -0.2196 eV⁻¹, χ = -0.1122 eV⁻¹, U = 4.361 eV
Pd (atom 49 and its equivalents): n₀ = 9.0393, χ₀ = -0.1938 eV⁻¹, χ = -0.1123 eV⁻¹, U = 3.744 eV

Our DFT code, linear response in r²SCAN+U, polymorph S6, in the lowest state of the search below, with U in = Fe 5.45 eV, Pd 4.33 eV, cell repeated 1×1×1
Crystal: 50 atoms, lattice volume = 675.840 Å³
The response gave no U.



Occupation-matrix control in r²SCAN+U, polymorph S6, Fe with 6 electrons: 9 of 9 starts converged (the shell has 5 high-spin fillings), and the lowest 9 are listed. Heights are counted from the state that the search began with, which lies below them all
start                         above lowest (eV an ion)  gap (eV)  moments (μB)
↑ z2 xz yz x2-y2 xy, ↓ yz     0.0004                    0.00      O |m| 0.12 to 0.12 F |m| 0.06 to 0.13 Fe |m| 3.98 to 4.18 Pd |m| 0.07 to 0.35
↑ z2 xz yz x2-y2 xy, ↓ xz     0.0004                    0.00      O |m| 0.12 to 0.12 F |m| 0.06 to 0.13 Fe |m| 3.98 to 4.18 Pd |m| 0.07 to 0.35
↑ z2 xz yz x2-y2 xy, ↓ xy     0.0007                    0.00      O |m| 0.11 to 0.13 F |m| 0.06 to 0.13 Fe |m| 3.98 to 4.18 Pd |m| 0.07 to 0.35
↑ z2 xz yz x2-y2 xy, ↓ z2     0.0008                    0.00      O |m| 0.12 to 0.12 F |m| 0.06 to 0.13 Fe |m| 3.98 to 4.18 Pd |m| 0.07 to 0.35
↑ z2 xz yz x2-y2 xy, ↓ x2-y2  0.0023                    0.00      O |m| 0.12 to 0.12 F |m| 0.06 to 0.13 Fe |m| 3.99 to 4.17 Pd |m| 0.17 to 0.32
↑ xz yz x2-y2 xy, ↓ yz xy     0.7648                    0.00      O |m| 0.10 to 0.12 F |m| 0.03 to 0.11 Fe |m| 0.34 to 4.18 Pd |m| 0.00 to 0.27
↑ xz yz x2-y2 xy, ↓ xz yz     0.7817                    0.00      O |m| 0.10 to 0.12 F |m| 0.03 to 0.11 Fe |m| 0.32 to 4.18 Pd |m| 0.00 to 0.30
↑ xz yz xy, ↓ xz yz xy        1.7774                    0.00      O |m| 0.00 to 0.12 Fe |m| 0.02 to 4.01 Pd |m| 0.02 to 0.24
↑ xz yz x2-y2, ↓ xz yz x2-y2  2.0076                    0.00      Fe |m| 0.03 to 1.44 Pd |m| 0.00 to 0.25

Occupation-matrix control in r²SCAN+U, polymorph S6, Pd with 9 electrons on six of the cell's eight Pd ions, over which the whole cell's energy is shared, while the others start as they last ended: 5 of 5 starts converged (the shell has 5 high-spin fillings), and the lowest 5 are listed. Heights are counted from the state that the search began with, which lies below them all
start                                  above lowest (eV an ion)  gap (eV)  moments (μB)
↑ z2 xz yz x2-y2 xy, ↓ z2 xz x2-y2 xy  0.0038                    0.00      O |m| 0.12 to 0.12 F |m| 0.06 to 0.13 Fe |m| 3.99 to 4.17 Pd |m| 0.17 to 0.32
↑ z2 xz yz x2-y2 xy, ↓ z2 xz yz xy     0.0038                    0.00      O |m| 0.12 to 0.12 F |m| 0.06 to 0.13 Fe |m| 3.99 to 4.17 Pd |m| 0.17 to 0.32
↑ z2 xz yz x2-y2 xy, ↓ xz yz x2-y2 xy  0.0106                    0.00      O |m| 0.12 to 0.13 F |m| 0.07 to 0.13 Fe |m| 4.00 to 4.17 Pd |m| 0.18 to 0.32
↑ z2 xz yz x2-y2 xy, ↓ z2 yz x2-y2 xy  0.0106                    0.00      O |m| 0.12 to 0.13 F |m| 0.07 to 0.13 Fe |m| 4.00 to 4.17 Pd |m| 0.18 to 0.32
↑ z2 xz yz x2-y2 xy, ↓ z2 xz yz x2-y2  0.0106                    0.00      O |m| 0.12 to 0.13 F |m| 0.07 to 0.13 Fe |m| 4.00 to 4.17 Pd |m| 0.18 to 0.32

Occupation-matrix control in r²SCAN+U, polymorph S6, Pd with 8 electrons on two of the cell's eight Pd ions, over which the whole cell's energy is shared, while the others start as they last ended: 12 of 12 starts converged (the shell has 10 high-spin fillings), and the lowest 10 are listed. Heights are counted from the state that the search began with, which lies below them all
start                               above lowest (eV an ion)  gap (eV)  moments (μB)
↑ z2 xz yz x2-y2 xy, ↓ xz x2-y2 xy  0.0011                    0.00      O |m| 0.12 to 0.12 F |m| 0.06 to 0.13 Fe |m| 3.98 to 4.18 Pd |m| 0.06 to 0.35
↑ z2 xz yz x2-y2 xy, ↓ z2 x2-y2 xy  0.0020                    0.00      O |m| 0.12 to 0.12 F |m| 0.06 to 0.13 Fe |m| 3.98 to 4.18 Pd |m| 0.07 to 0.35
↑ z2 xz yz x2-y2 xy, ↓ xz yz x2-y2  0.0024                    0.00      O |m| 0.12 to 0.12 F |m| 0.06 to 0.13 Fe |m| 3.98 to 4.17 Pd |m| 0.06 to 0.35
↑ z2 xz yz x2-y2 xy, ↓ yz x2-y2 xy  0.0044                    0.00      O |m| 0.12 to 0.12 F |m| 0.06 to 0.13 Fe |m| 3.98 to 4.18 Pd |m| 0.07 to 0.35
↑ z2 xz yz x2-y2 xy, ↓ z2 yz xy     0.0183                    0.00      O |m| 0.12 to 0.14 F |m| 0.06 to 0.13 Fe |m| 3.98 to 4.18 Pd |m| 0.06 to 0.35
↑ z2 xz yz x2-y2 xy, ↓ z2 xz x2-y2  0.0183                    0.00      O |m| 0.12 to 0.14 F |m| 0.06 to 0.13 Fe |m| 3.98 to 4.18 Pd |m| 0.06 to 0.35
↑ z2 xz yz x2-y2 xy, ↓ z2 yz x2-y2  0.0186                    0.00      O |m| 0.12 to 0.14 F |m| 0.06 to 0.13 Fe |m| 3.98 to 4.18 Pd |m| 0.06 to 0.35
↑ z2 xz yz x2-y2 xy, ↓ z2 xz xy     0.0330                    0.00      O |m| 0.13 to 0.14 F |m| 0.07 to 0.13 Fe |m| 4.00 to 4.17 Pd |m| 0.15 to 0.35
↑ z2 xz yz x2-y2 xy, ↓ z2 xz yz     0.0330                    0.00      O |m| 0.13 to 0.14 F |m| 0.07 to 0.13 Fe |m| 4.00 to 4.17 Pd |m| 0.15 to 0.35
↑ z2 yz x2-y2 xy, ↓ z2 yz x2-y2 xy  0.0330                    0.00      O |m| 0.13 to 0.14 F |m| 0.07 to 0.13 Fe |m| 4.00 to 4.17 Pd |m| 0.15 to 0.35

U-ramping in r²SCAN+U, polymorph S6
share of U  E (eV)         gap (eV)
0           -125697.38715  0.0
0.1         -125694.39842  0.0
0.2         -125691.47283  0.0
0.4         -125685.80359  0.0
0.6         -125680.37387  0.0
0.8         -125675.19853  0.0
1           -125670.3308   0.0

The routes to the ground state at that U, polymorph S6. Each is named for its start, which the run is free to leave. The fillings tried have the nominal charge's count of electrons, or one within an electron of it. Where none of them beat the state that the search began with, an element's lowest filling is that state's
route                          E (eV)         gap (eV)  moments (μB)
lowest of all                  -125670.33557  0.0       O +0.12,+0.12,+0.11,+0.11 F |m| 0.06 to 0.13 Fe |m| 3.99 to 4.17 Pd -0.16,-0.08,-0.30,+0.30,-0.08,-0.16,-0.30,+0.30
each element's lowest filling  -125670.26948  0.0       O +0.13,+0.13,+0.14,+0.14 F |m| 0.07 to 0.13 Fe |m| 4.00 to 4.17 Pd -0.30,-0.15,+0.21,+0.35,-0.15,-0.30,+0.21,+0.35
Our code's search              -125670.29798  0.0       O +0.12,+0.12,+0.11,+0.12 F |m| 0.03 to 0.13 Fe |m| 3.76 to 4.20 Pd -0.18,-0.04,-0.26,+0.22,-0.09,-0.12,-0.16,+0.30
U-ramping                      -125670.3308   0.0       O +0.12,+0.12,+0.12,+0.12 F |m| 0.06 to 0.13 Fe |m| 3.98 to 4.17 Pd -0.35,-0.06,-0.10,+0.30,-0.06,-0.35,-0.10,+0.30

Unlike fillings after relaxation of the cell and atoms in r²SCAN+U+D4, polymorph S6. The spin orders are calculated on filling 1
state      atoms  volume (Å³ an atom)  space group  E (eV)         gap (eV)  moments (μB)
filling 1  50     14.222               P1           -125674.72842  0.0       O +0.10,+0.11,+0.11,+0.09 F |m| 0.11 to 0.13 Fe |m| 3.98 to 4.21 Pd -0.51,-0.19,-0.48,+0.67,-0.25,-0.52,-0.22,+0.65
filling 2  50     13.72                P1           -125667.34217  0.0       O +0.10,+0.07,+0.07,+0.10 F |m| 0.02 to 0.12 Fe |m| 0.02 to 4.10 Pd -0.04,+0.09,-0.04,+0.02,+0.00,+0.11,+0.10,+0.15

The same in HSE06+D4, polymorph S6
state      E (eV)         gap (eV)  moments (μB)
filling 1  -125504.44176  0.0       O +0.14,+0.13,+0.13,+0.13 F |m| 0.12 to 0.16 Fe |m| 3.91 to 4.17 Pd -0.30,-0.10,-0.18,+0.42,-0.12,-0.34,-0.12,+0.43
filling 2  -125497.55332  0.0       O +0.13,+0.10,+0.09,+0.12 F |m| 0.03 to 0.13 Fe |m| 0.06 to 4.05 Pd +0.02,-0.05,+0.02,-0.01,+0.02,-0.07,-0.07,+0.02

The primitive cell to which the supercells and wavevectors below refer, and its spins, polymorph S6
a =   5.4319  -0.0021  -0.0019  (Å; length 5.432)
b =  -2.7142   4.7677  -0.0023  (Å; length 5.486)
c =  -0.7002  -1.4528  27.4659  (Å; length 27.513)
element  fractional position   moment (μB)
Fe       0.1069 0.0524 0.3882  +4.00
Fe       0.2878 0.6119 0.0990  +3.98
Fe       0.0611 0.0808 0.8885  +3.98
Fe       0.3119 0.5910 0.5980  +4.00
Fe       0.3912 0.6928 0.3170  +4.18
Fe       0.6859 0.3359 0.7433  +4.21
Fe       0.3731 0.6973 0.8168  +4.18
Fe       0.0043 0.9711 0.1700  +4.18
Fe       0.6980 0.3320 0.2435  +4.21
Fe       0.9990 0.9753 0.6697  +4.18
Pd       0.8182 0.7781 0.9975  -0.51
Pd       0.3179 0.7755 0.9894  -0.48
Pd       0.5615 0.3903 0.4936  +0.67
Pd       0.5645 0.8893 0.4891  -0.52
Pd       0.8223 0.2779 0.9940  +0.65
smaller moments, which no order below turns over: Pd -0.19, Pd -0.25, Pd -0.23

Collinear spin orders in r²SCAN+U, polymorph S6: the lowest 11 of 11, each against parallel spins in its own supercell (rows of the matrix on the primitive cell)
supercell    spins                           above parallel (meV a primitive cell)  gap (eV)
200/010/001  ddddddududduuuuduuduududuuuuud  -891.974                               0.00
200/010/001  uduuddduuduuduududuuuudddddddd  -887.202                               0.00
200/010/001  ududuuuudduduuududududdudduddd  -867.879                               0.00
200/010/001  dduuuudduddduuduuuuuudduuuuddu  -833.026                               0.00
200/010/001  udduuddddududddduuduuuudduuuuu  -793.044                               0.00
200/010/001  dddduuududdududuuuuddddduuduuu  -762.921                               0.00
200/010/001  uuuuudududududdddduddddudduduu  -749.070                               0.34
200/010/001  dddduduudududuuuuuududduduuudd  -694.922                               0.00
200/010/001  dduudddudduuudduuuuuuuduuddduu  -693.720                               0.00
200/010/001  uuuduuuddududddduduuuuudduduuu  -667.626                               0.00
200/010/001  ududuuduudduududududduddududdu  -595.598                               0.00

The order that is called the lowest from here on, polymorph S6
ddddddududduuuuduuduududuuuuud in 200/010/001

Orders of polymorph S6 that are left out of that ranking and of the fit
supercell    spins            above parallel (meV a primitive cell)  why
100/010/001  dduuuududduddud  -802.203                               A shell's filling changed, in it or in its cell's parallel start.
100/010/001  dddddddddduduuu  -314.767                               A shell's filling changed, in it or in its cell's parallel start.
100/010/001  uuuududdudddddd  -1263.639                              A shell's filling changed, in it or in its cell's parallel start.
100/010/001  dduuuddduuduudu  -454.848                               A shell's filling changed, in it or in its cell's parallel start.
100/010/001  uuddduuddududdu  -398.728                               A shell's filling changed, in it or in its cell's parallel start.
100/010/001  dduudduduuudduu  -425.968                               A shell's filling changed, in it or in its cell's parallel start.
100/010/001  uuuududduduuuuu  -754.970                               A shell's filling changed, in it or in its cell's parallel start.
100/010/001  ddduddddddddudu  -44.565                                A shell's filling changed, in it or in its cell's parallel start.
100/010/001  uuuudddddduudud  -348.808                               A shell's filling changed, in it or in its cell's parallel start.
100/010/001  uuuuuududdduudu  -612.519                               A shell's filling changed, in it or in its cell's parallel start.
100/010/001  dddduduuuuduudu  -647.512                               A shell's filling changed, in it or in its cell's parallel start.
100/010/001  udduuddduududuu  -232.667                               A shell's filling changed, in it or in its cell's parallel start.
100/010/001  ddduuudddududuu  -366.108                               A shell's filling changed, in it or in its cell's parallel start.
100/010/001  uddudduuddduudu  -762.267                               A shell's filling changed, in it or in its cell's parallel start.
100/010/001  uuuuddduduuuddu  -689.128                               A shell's filling changed, in it or in its cell's parallel start.
100/010/001  udududuuddduuuu  -382.494                               A shell's filling changed, in it or in its cell's parallel start.
100/010/001  ddduuuuuudddddd  -667.602                               A shell's filling changed, in it or in its cell's parallel start.
100/010/001  dddduuduuduuduu  -652.284                               A shell's filling changed, in it or in its cell's parallel start.
100/010/001  uddduuuduuuuddd  -254.920                               A shell's filling changed, in it or in its cell's parallel start.
100/010/001  uudddduduuddduu  -822.416                               A shell's filling changed, in it or in its cell's parallel start.
100/010/001  duudduuuudddddd  -515.240                               A shell's filling changed, in it or in its cell's parallel start.
100/010/001  dddduduudududud  -738.444                               A shell's filling changed, in it or in its cell's parallel start.
100/010/001  dduuuududdddddu  -847.797                               A shell's filling changed, in it or in its cell's parallel start.
100/010/001  dddduduududdudu  -707.728                               A shell's filling changed, in it or in its cell's parallel start.
100/010/001  uuuududdudduddd  -1029.249                              A shell's filling changed, in it or in its cell's parallel start.
100/010/001  dddduduududdduu  -871.277                               A shell's filling changed, in it or in its cell's parallel start.

Heisenberg fit, E = −Σ J s·s′ over pairs of unit spins within 7.0 Å, polymorph S6: 11 orders, rms energy 772.634 meV, rms miss of an order that is left out 53.845 meV
pair   distance (Å)  pairs a cell  J (meV)         error (meV)
Fe–Fe  3.60–3.76     20            -24.349         5.747
Fe–Fe  3.82–3.83     4             -5.071          11.233
Fe–Fe  4.96–5.15     14            not determined
Fe–Fe  5.17–5.20     4             not determined
Fe–Fe  5.43–5.49     30            1.083           1.621
Fe–Fe  5.99–6.01     4             not determined
Fe–Fe  6.20–6.21     2             not determined
Fe–Fe  6.46–6.61     14            not determined
Fe–Fe  6.66–6.79     12            not determined
Fe–Pd  3.16–3.16     1             not determined
Fe–Pd  3.44–3.57     6             -8.493          8.412
Fe–Pd  3.86–3.89     3             -26.726         8.025
Fe–Pd  4.09–4.24     3             -1.658          8.101
Fe–Pd  4.56–4.74     7             not determined
Fe–Pd  4.78–4.95     6             not determined
Fe–Pd  4.99–5.11     3             not determined
Fe–Pd  5.35–5.54     10            not determined
Fe–Pd  5.68–5.87     7             not determined
Fe–Pd  5.93–6.11     5             not determined
Fe–Pd  6.13–6.31     4             not determined
Fe–Pd  6.33–6.46     8             not determined
Fe–Pd  6.69–6.83     7             not determined
Fe–Pd  6.90–6.99     15            not determined
Pd–Pd  2.71–2.76     8             3.058           7.008
Pd–Pd  4.70–4.77     8             -2.848          4.848
Pd–Pd  5.43–5.49     15            -0.841          2.171




Classical Monte Carlo on the fitted couplings, without anisotropy, polymorph S6. Those that aren't determined keep the damped fit's own values. The order parameter m is the root of the spins' share in their strongest wavevector, and the other columns are the largest cell's. χ is from the net moment's mean square with nothing subtracted, so in a cell with a net moment it grows with the cell
T (K)  m, 1080 spins  m, 1920 spins  m, 4320 spins  C (k_B a spin)  χ (μB/T a spin)  net moment / saturation  wavevector
92.3   0.813          0.811          0.809          1.01            0.911            0.101                    0 0 0
122    0.753          0.751          0.747          1.16            0.601            0.094                    0 0 0
152    0.698          0.692          0.689          1.06            0.406            0.086                    0 0 0
201    0.582          0.588          0.583          1.32            0.183            0.066                    0 0 0
267    0.401          0.406          0.389          1.04            0.0418           0.036                    0 0 0
330    0.255          0.200          0.149          0.72            0.00419          0.012                    0 0 0.5
438    0.205          0.162          0.114          0.38            0.00318          0.012                    0.083 0.917 0.5
581    0.198          0.152          0.104          0.14            0.00276          0.013                    0 0.083 0
718    0.195          0.149          0.102          0.08            0.00237          0.013                    0 0.083 0

Peaks in that Monte Carlo, polymorph S6
spins  peak of m's variance (K)  maximum of smoothed C (K)  its height (k_B a spin)
1080   252.97                    267                        1.26
1920   274.0                     2                          1.20
4320   292.84                    286                        1.33
peak of m's variance for 8 sets of couplings drawn from the fit's errors, each cooled through half as many temperatures, 1080 spins (K): 87.2, 122.82, 212.97, 242.41, 258.78, 257.8, 187.79, 139.81
their standard deviation (K): 65.68
m at the lowest temperature (2 K), from the smallest cell to the largest: 0.996, 0.996, 0.996
the largest cell's strongest wavevector at the 52 temperatures below the peak: 0 0 0 at 52
its highest m there: 0.996

The lowest order after its own relaxation in r²SCAN+U+D4, polymorph S6. A supercell has its own k-mesh, so this energy doesn't compare with the primitive cell's
state         atoms  volume (Å³ an atom)  space group  E (eV)         gap (eV)  moments (μB)
lowest order  100    14.323               P1           -251350.49428  0.0       O -0.09,-0.10,-0.10,-0.08,+0.16,-0.10,-0.09,+0.16 F |m| 0.00 to 0.13 Fe |m| 3.95 to 4.18 Pd |m| 0.10 to 0.76
runs in which some moments turned over or changed size, to under a third, and which so ended in another state than they started in: this one



Our DFT code, the lowest of the runs with spin–orbit coupling, polymorph S6. Fully relativistic potentials give this energy a zero of its own
Magnetization: |M| = 15.3793 μB,  M = (-11.1221, -0.2204, -10.6195) μB
E sigma→0 (E₀):  -251199.949578 eV
--- Hubbard shell moments (per corrected site; Tr N in electrons; μ in μ_B) ---
  shell 0 (Fe): Tr N=5.5984  μ_S=(-3.1365, -0.0618, -2.9851)  μ_L=(-0.0096, +0.0013, -0.0082)  μ=(-3.1461, -0.0605, -2.9933)
  shell 1 (Fe): Tr N=5.5998  μ_S=(-3.1336, -0.0614, -2.9835)  μ_L=(-0.0124, +0.0001, -0.0093)  μ=(-3.1459, -0.0613, -2.9928)
  shell 2 (Fe): Tr N=5.6072  μ_S=(-3.1279, -0.0615, -2.9781)  μ_L=(-0.0071, -0.0006, -0.0063)  μ=(-3.1350, -0.0621, -2.9844)
  shell 3 (Fe): Tr N=5.5966  μ_S=(-3.1371, -0.0616, -2.9864)  μ_L=(-0.0065, -0.0019, -0.0067)  μ=(-3.1436, -0.0635, -2.9932)
  shell 4 (Fe): Tr N=5.4778  μ_S=(-3.2192, -0.0631, -3.0645)  μ_L=(-0.0047, -0.0001, -0.0049)  μ=(-3.2240, -0.0631, -3.0694)
  (the other shells' lines are left out)



Our DFT code, HSE06+D4, polymorph S6: the lowest order once more, with slower mixing, since none of the final hybrid runs ended in it. It is on the structure that r²SCAN+U+D4 relaxed, at 500 eV and on a 2×2×1 k-mesh
Crystal: 100 atoms, lattice volume = 1432.265 Å³
Magnetization: -12.4942 μB (517.7529 up, 530.2471 down)
Absolute magnetization: 102.9645 μB (∫|ρ↑−ρ↓|, with the PAW one-centre terms)
E sigma→0 (E₀):  -251010.935676 eV
gap on that mesh (eV): 0.000
element  moment in r²SCAN+U (μB)  in HSE06 (μB)
Fe       -4.00                    -3.93
Fe       -3.95                    -3.87
Fe       -3.95                    -3.87
Fe       -4.00                    -3.92
Fe       -4.17                    -4.13
Fe       -4.18                    -4.14
Fe       +4.16                    +4.12
Fe       -4.16                    -4.12
Fe       +4.18                    +4.14
Fe       -4.17                    -4.13
Pd       +0.56                    +0.48
Pd       +0.50                    +0.42
Pd       +0.74                    +0.74
Pd       +0.33                    +0.34
Pd       +0.57                    +0.50
Pd       +0.31                    +0.32
Pd       +0.76                    +0.77
Fe       -3.99                    -3.93
Fe       +4.03                    +3.96
Fe       +4.02                    +3.96
Fe       -3.99                    -3.93
Fe       +4.15                    +4.11
Fe       +4.18                    +4.14
Fe       -4.16                    -4.12
Fe       +4.17                    +4.13
Fe       -4.18                    -4.14
Fe       +4.15                    +4.11
Pd       +0.57                    +0.38
Pd       +0.35                    +0.20
Pd       +0.74                    +0.74
Pd       +0.57                    +0.50
Pd       -0.57                    -0.27
this energy is below that of the earlier row "HSE06+D4, lowest order", so that run had converged to an excited state, and isn't the hybrid's ground state
the r²SCAN+U+D4 relaxation, whose moments this run starts from, had already left that order, so this isn't a run of the lowest order itself

Starting structure, polymorph S7, as r²SCAN+rVV10 relaxed it
atoms  volume (Å³ an atom)
50     13.724

Our DFT code, linear response in r²SCAN+U, polymorph S7, in a first state, with U in = Fe 4.0 eV, Pd 4.0 eV, cell repeated 1×1×1
Crystal: 50 atoms, lattice volume = 686.178 Å³
Fe (atom 32 and its equivalents): n₀ = 5.6490, χ₀ = -0.2397 eV⁻¹, χ = -0.1118 eV⁻¹, U = 4.743 eV
Fe (atom 33 and its equivalents): n₀ = 5.6724, χ₀ = -0.3068 eV⁻¹, χ = -0.1210 eV⁻¹, U = 4.989 eV
Fe (atom 34 and its equivalents): n₀ = 5.6832, χ₀ = -0.3314 eV⁻¹, χ = -0.1247 eV⁻¹, U = 4.976 eV
Fe (atom 35 and its equivalents): n₀ = 5.6394, χ₀ = -0.2317 eV⁻¹, χ = -0.1100 eV⁻¹, U = 4.745 eV
Fe (atom 36 and its equivalents): n₀ = 5.5578, χ₀ = -0.3611 eV⁻¹, χ = -0.1181 eV⁻¹, U = 5.721 eV
Fe (atom 37 and its equivalents): n₀ = 5.6033, χ₀ = -0.6150 eV⁻¹, χ = -0.1198 eV⁻¹, U = 6.759 eV
Fe (atom 38 and its equivalents): n₀ = 5.5423, χ₀ = -0.2862 eV⁻¹, χ = -0.1128 eV⁻¹, U = 5.365 eV
Fe (atom 39 and its equivalents): n₀ = 5.5464, χ₀ = -0.2885 eV⁻¹, χ = -0.1133 eV⁻¹, U = 5.362 eV
Fe (atom 40 and its equivalents): n₀ = 5.6237, χ₀ = -0.7897 eV⁻¹, χ = -0.1198 eV⁻¹, U = 7.144 eV
Fe (atom 41 and its equivalents): n₀ = 5.5526, χ₀ = -0.3537 eV⁻¹, χ = -0.1137 eV⁻¹, U = 5.982 eV
Pd (atom 42 and its equivalents): n₀ = 9.2504, χ₀ = -0.2153 eV⁻¹, χ = -0.1118 eV⁻¹, U = 4.267 eV
Pd (atom 43 and its equivalents): n₀ = 9.2225, χ₀ = -0.1964 eV⁻¹, χ = -0.1098 eV⁻¹, U = 3.941 eV
Pd (atom 44 and its equivalents): n₀ = 9.2370, χ₀ = -0.2044 eV⁻¹, χ = -0.1100 eV⁻¹, U = 4.160 eV
Pd (atom 45 and its equivalents): n₀ = 9.2463, χ₀ = -0.2052 eV⁻¹, χ = -0.1140 eV⁻¹, U = 3.840 eV
Pd (atom 46 and its equivalents): n₀ = 9.2135, χ₀ = -0.2084 eV⁻¹, χ = -0.1109 eV⁻¹, U = 4.234 eV
Pd (atom 47 and its equivalents): n₀ = 9.0761, χ₀ = -0.1806 eV⁻¹, χ = -0.1102 eV⁻¹, U = 3.494 eV
Pd (atom 48 and its equivalents): n₀ = 9.2077, χ₀ = -0.1961 eV⁻¹, χ = -0.1103 eV⁻¹, U = 3.893 eV
Pd (atom 49 and its equivalents): n₀ = 9.0405, χ₀ = -0.1970 eV⁻¹, χ = -0.1137 eV⁻¹, U = 3.695 eV

Our DFT code, linear response in r²SCAN+U, polymorph S7, in the lowest state of the search below, with U in = Fe 5.58 eV, Pd 3.94 eV, cell repeated 1×1×1
Crystal: 50 atoms, lattice volume = 686.178 Å³
The response gave no U.



Occupation-matrix control in r²SCAN+U, polymorph S7, Fe with 6 electrons: 9 of 9 starts converged (the shell has 5 high-spin fillings), and the lowest 9 are listed
start                         above lowest (eV an ion)  gap (eV)  moments (μB)
↑ z2 xz yz x2-y2 xy, ↓ xy     0.0000                    0.00      O |m| 0.11 to 0.12 F |m| 0.03 to 0.13 Fe |m| 3.69 to 4.20 Pd |m| 0.01 to 0.38
↑ z2 xz yz x2-y2 xy, ↓ yz     0.0017                    0.00      O |m| 0.10 to 0.13 F |m| 0.03 to 0.13 Fe |m| 3.66 to 4.20 Pd |m| 0.01 to 0.37
↑ z2 xz yz x2-y2 xy, ↓ xz     0.0017                    0.00      O |m| 0.10 to 0.13 F |m| 0.03 to 0.13 Fe |m| 3.66 to 4.20 Pd |m| 0.01 to 0.37
↑ z2 xz yz x2-y2 xy, ↓ x2-y2  0.0082                    0.00      O |m| 0.11 to 0.13 F |m| 0.06 to 0.13 Fe |m| 4.00 to 4.18 Pd |m| 0.13 to 0.32
↑ z2 xz yz x2-y2 xy, ↓ z2     0.0116                    0.00      O |m| 0.11 to 0.13 F |m| 0.06 to 0.13 Fe |m| 3.99 to 4.18 Pd |m| 0.16 to 0.32
↑ xz yz x2-y2 xy, ↓ xz yz     0.5630                    0.00      O |m| 0.09 to 0.12 F |m| 0.03 to 0.14 Fe |m| 0.99 to 4.18 Pd |m| 0.04 to 0.18
↑ xz yz x2-y2 xy, ↓ yz xy     0.7636                    0.00      O |m| 0.09 to 0.12 F |m| 0.04 to 0.11 Fe |m| 0.30 to 4.18 Pd |m| 0.00 to 0.35
↑ xz yz xy, ↓ xz yz xy        2.0033                    0.00      Fe |m| 0.04 to 0.96 Pd |m| 0.01 to 0.20
↑ xz yz x2-y2, ↓ xz yz x2-y2  2.0145                    0.00      Fe |m| 0.01 to 1.33 Pd |m| 0.01 to 0.22
